# A pull to the peak of the stress for F2-1: Y2Si3Se3F30

Its self-consistent runs. A gap that is reported also takes in k-points off these meshes
| Program | Functional | Cutoff (eV) | Cell | Å³/atom | k-points | Energy (eV) | Band edges on its mesh (eV) | Pressure (GPa) | Largest force (eV/Å) |
| --- | --- | --- | --- | --- | --- | --- | --- | --- | --- |
| Our DFT code | r2scan+rvv10 | 500 | Y2Si3Se3F30 | 14.206 | 18 | −50371.33164 | 0.4327 5.9895 | −0.051 | 0.0017 |
| Our DFT code | r2scan+rvv10 | 500 | Y2Si3Se3F30 | 14.348 | 18 | −50371.32359 | 0.3409 5.8952 | −0.304 | 0.0008 |
| Our DFT code | r2scan+rvv10 | 500 | Y2Si3Se3F30 | 14.348 | 18 | −50371.32392 | 0.3254 5.8801 | −0.300 | 0.0010 |
| Our DFT code | r2scan+rvv10 | 500 | Y2Si3Se3F30 | 14.205 | 18 | −50371.32247 | 0.4200 6.0014 | 0.078 | 0.0023 |
| Our DFT code | r2scan+rvv10 | 500 | Y2Si3Se3F30 | 14.205 | 18 | −50371.32746 | 0.4413 6.0000 | 0.012 | 0.0019 |
| Our DFT code | r2scan+rvv10 | 500 | Y2Si3Se3F30 | 14.205 | 18 | −50371.33160 | 0.4312 5.9929 | −0.092 | 0.0022 |
| Our DFT code | r2scan+rvv10 | 500 | Y2Si3Se3F30 | 14.189 | 18 | −50371.33226 | 0.4433 5.9996 | −0.063 | 0.0007 |
| Our DFT code | r2scan+rvv10 | 500 | Y2Si3Se3F30 | 14.192 | 18 | −50371.33221 | 0.4417 5.9979 | −0.066 | 0.0011 |
| Our DFT code | r2scan+rvv10 | 500 | Y2Si3Se3F30 | 14.323 | 18 | −50371.28885 | 0.3545 5.9109 | −0.027 | 0.0013 |
| Our DFT code | r2scan+rvv10 | 500 | Y2Si3Se3F30 | 14.452 | 18 | −50371.29231 | 0.2645 5.8220 | −0.194 | 0.0020 |
| Our DFT code | r2scan+rvv10 | 500 | Y2Si3Se3F30 | 14.446 | 18 | −50371.29226 | 0.2688 5.8262 | −0.191 | 0.0006 |
| Our DFT code | r2scan+rvv10 | 500 | Y2Si3Se3F30 | 14.768 | 18 | −50371.20844 | 0.0867 5.5993 | −0.181 | 0.0023 |
| Our DFT code | r2scan+rvv10 | 500 | Y2Si3Se3F30 | 14.797 | 18 | −50371.21500 | 0.0642 5.5902 | −0.214 | 0.0011 |
| Our DFT code | r2scan+rvv10 | 500 | Y2Si3Se3F30 | 14.754 | 18 | −50371.22015 | 0.0888 5.6259 | −0.166 | 0.0021 |
| Our DFT code | r2scan+rvv10 | 500 | Y2Si3Se3F30 | 14.688 | 18 | −50371.22456 | 0.1291 5.6648 | −0.091 | 0.0015 |
| Our DFT code | r2scan+rvv10 | 500 | Y2Si3Se3F30 | 14.595 | 18 | −50371.21749 | 0.1801 5.7224 | 0.019 | 0.0016 |
| Our DFT code | r2scan+rvv10 | 500 | Y2Si3Se3F30 | 14.687 | 18 | −50371.22572 | 0.1297 5.6627 | −0.088 | 0.0013 |
| Our DFT code | r2scan+rvv10 | 500 | Y2Si3Se3F30 | 14.689 | 18 | −50371.22600 | 0.1294 5.6594 | −0.090 | 0.0018 |
| Our DFT code | r2scan+rvv10 | 500 | Y2Si3Se3F30 | 14.692 | 18 | −50371.22605 | 0.1282 5.6560 | −0.095 | 0.0018 |
| Our DFT code | r2scan+rvv10 | 500 | Y2Si3Se3F30 | 14.320 | 18 | −50371.31688 | 0.3510 5.9111 | −0.145 | 0.0018 |
| Our DFT code | r2scan+rvv10 | 500 | Y2Si3Se3F30 | 14.315 | 18 | −50371.31683 | 0.3558 5.9145 | −0.138 | 0.0016 |
| Our DFT code | r2scan+rvv10 | 500 | Y2Si3Se3F30 | 14.609 | 18 | −50371.25147 | 0.1716 5.7157 | −0.205 | 0.0016 |
| Our DFT code | r2scan+rvv10 | 500 | Y2Si3Se3F30 | 14.621 | 18 | −50371.25256 | 0.1624 5.7098 | −0.215 | 0.0012 |
| Our DFT code | r2scan+rvv10 | 500 | Y2Si3Se3F30 | 14.615 | 18 | −50371.25279 | 0.1659 5.7144 | −0.204 | 0.0015 |
| Our DFT code | r2scan+rvv10 | 500 | Y2Si3Se3F30 | 14.531 | 18 | −50371.27294 | 0.2149 5.7692 | −0.206 | 0.0009 |
| Our DFT code | r2scan+rvv10 | 500 | Y2Si3Se3F30 | 14.530 | 18 | −50371.27290 | 0.2158 5.7695 | −0.204 | 0.0018 |
| Our DFT code | r2scan+rvv10 | 500 | Y2Si3Se3F30 | 14.697 | 18 | −50371.23378 | 0.1207 5.6601 | −0.196 | 0.0012 |
| Our DFT code | r2scan+rvv10 | 500 | Y2Si3Se3F30 | 14.688 | 18 | −50371.23455 | 0.1265 5.6666 | −0.181 | 0.0020 |
| Our DFT code | r2scan+rvv10 | 500 | Y2Si3Se3F30 | 14.679 | 18 | −50371.23486 | 0.1338 5.6727 | −0.166 | 0.0023 |
| Our DFT code | r2scan+rvv10 | 500 | Y2Si3Se3F30 | 14.674 | 18 | −50371.23497 | 0.1371 5.6749 | −0.159 | 0.0014 |
| Our DFT code | r2scan+rvv10 | 500 | Y2Si3Se3F30 | 14.672 | 18 | −50371.23502 | 0.1397 5.6758 | −0.152 | 0.0014 |
